# Charges and bonding: Hg3Bi5Cl28, polymorph S81

Calculated with VASP (r²SCAN+rVV10, r²SCAN and HSE06).

The nominal charges in Hg3Bi5Cl28 are Hg +1, Bi +5 and Cl -1.

Charges and bonding of Hg3Bi5Cl28 in polymorph S81
Structure: S81 (P1), 36 atoms
Spins: parallel, as relaxed; U − J: none
Method: Bader basins of the density in r²SCAN with rVV10, by critic2

Bader charges (e) and basin volumes (Å³), as each element's mean (± is the change with lighter settings and to HSE06, and at least 0.01)
Hg: +0.90 ± 0.03, nominal charge +1, volume 24.6, sites from +0.88 to +0.91
Bi: +1.75 ± 0.03, nominal charge +5, volume 20.2, sites from +1.73 to +1.76
Cl: -0.41 ± 0.01, nominal charge -1, volume 29.3, sites from -0.60 to +0.02
Nominal charges are assumed with the formula, for every polymorph alike, and need not be this structure's oxidation states

Hirshfeld charges (e), as each element's mean
Hg +0.42, Bi +0.54, Cl -0.14

Least density on the line between neighbours (e/Å³), as a mean, with their mean distance and the ELF there
Cl–Cl: 0.90 at 2.17 Å, ELF 0.64
Hg–Cl: 0.60 at 2.40 Å, ELF 0.30
Bi–Cl: 0.35 at 2.72 Å, ELF 0.29

Range of the smooth density's electrostatic energy at the nuclei, among each element's sites (eV; not core levels: no exchange, correlation or one-centre terms)
Hg 0.45, Bi 0.58, Cl 1.96

Moments of 0.1 μB or more, in spheres (radii Cl 0.91 Å; the spin outside is missed, so projected moments can be larger)
Cl +0.34, +0.24

Wall time and hardware
r²SCAN+rVV10, self-consistent (for the charges), in VASP at 600 eV, 36 atoms of S81 (P1), 8 k-points, 204 bands: 2281 s on 16 CPU cores (AMD EPYC)
r²SCAN+rVV10, ELF of converged orbitals (for the charges), in VASP at 600 eV, 36 atoms of S81 (P1), 8 k-points, 204 bands: 23 s on 16 CPU cores (AMD EPYC)
r²SCAN, self-consistent (for the charges' error bars), in VASP at 500 eV, 36 atoms of S81 (P1), 2 k-points, 204 bands: 404 s on 16 CPU cores (Intel(R) Xeon(R) Processor @ 2.80GHz)
HSE06, self-consistent from converged r²SCAN orbitals (for the charges' error bars), in VASP at 500 eV, 36 atoms of S81 (P1), 2 k-points, 184 bands: 1009 s on 16 CPU cores (Intel(R) Xeon(R) Processor @ 2.80GHz)
Bader basins in critic2, 36 atoms of S81 (P1), grid 120×144×216: 16.5 s with 16 CPU threads (AMD EPYC)
Hirshfeld charges in critic2, 36 atoms of S81 (P1), grid 120×144×216: 18.9 s with 16 CPU threads (AMD EPYC)
